# Ordering by a cluster expansion and Monte Carlo: KRbTa3AuO9

DFT here is VASP in r²SCAN+rVV10.

## The cells

The lattice of KRbTa3AuO9 (F2), in its primitive cell (Å, degrees and fractional coordinates), with the shared sites' fillings K 0.333, Rb 0.333, Au 0.333
Pm-3m; a 3.987, b 3.987, c 3.987, α 90.0, β 90.0, γ 90.0
K/Rb/Au 0.000 0.000 0.000
Ta 0.500 0.500 0.500
O 0.500 0.500 0.000
O 0.500 0.000 0.500
O 0.000 0.500 0.500

The last line of VASP's OSZICAR on the fine mesh, in eV for the primitive cell
O1, 30 atoms: 1 F= -.63285137E+03 E0= -.63285137E+03  d E =-.871931E-71
O2, 30 atoms: 1 F= -.63284824E+03 E0= -.63284824E+03  d E =-.618642E-56
O3, 30 atoms: 1 F= -.63283936E+03 E0= -.63283936E+03  d E =-.865512E-53
O4, 30 atoms: 1 F= -.63283559E+03 E0= -.63283559E+03  d E =-.444063E-68
O5, 30 atoms: 1 F= -.63283520E+03 E0= -.63283520E+03  d E =-.155936E-37
O6, 30 atoms: 1 F= -.63283209E+03 E0= -.63283209E+03  d E =-.387296E-57
O7, 15 atoms: 1 F= -.31641440E+03 E0= -.31641440E+03  d E =-.415114E-68
O8, 15 atoms: 1 F= -.31641418E+03 E0= -.31641418E+03  d E =-.414723E-15
O9, 15 atoms: 1 F= -.31641408E+03 E0= -.31641408E+03  d E =-.731251E-24
O10, 30 atoms: 1 F= -.63282604E+03 E0= -.63282604E+03  d E =-.716617E-44
O11, 30 atoms: 1 F= -.63282023E+03 E0= -.63282023E+03  d E =-.167250E-51
O12, 30 atoms: 1 F= -.63281715E+03 E0= -.63281715E+03  d E =-.784159E-48
O13, 15 atoms: 1 F= -.31640822E+03 E0= -.31640822E+03  d E =-.198889E-29
O14, 30 atoms: 1 F= -.63281367E+03 E0= -.63281367E+03  d E =-.144363E-86
O15, 30 atoms: 1 F= -.63281185E+03 E0= -.63281185E+03  d E =-.206747E-12
O16, 15 atoms: 1 F= -.31640509E+03 E0= -.31640509E+03  d E =-.156572E-16
O17, 30 atoms: 1 F= -.63281014E+03 E0= -.63281014E+03  d E =-.498800E-23
O18, 30 atoms: 1 F= -.63280973E+03 E0= -.63280973E+03  d E =-.333032E-23
O19, 30 atoms: 1 F= -.63280805E+03 E0= -.63280805E+03  d E =-.133219E-22
O20, 30 atoms: 1 F= -.63280528E+03 E0= -.63280528E+03  d E =-.834612E-63

Orderings in DFT, in meV per atom from the lowest. Those without an earlier name are named O with their rank
| Ordering | Atoms | Space group | Volume (Å³/atom) | Gap in r²SCAN+rVV10 (eV) | DFT | Predicted with it left out |
| --- | --- | --- | --- | --- | --- | --- |
| O1 | 30 | P1 | 12.64 | 1.640 | 0.00 | 0.85 |
| O2 | 30 | Cm | 12.67 | 1.783 | 0.10 | 0.96 |
| O3 | 30 | Pm | 12.68 | 2.251 | 0.40 | 0.74 |
| O4 | 30 | P-3 | 12.63 | 1.640 | 0.53 | 1.12 |
| O5 | 30 | P1 | 12.69 | 1.799 | 0.54 | 0.99 |
| O6 | 30 | P3 | 12.63 | 1.638 | 0.64 | 1.10 |
| O7 | 15 | Cm | 12.69 | 2.131 | 0.75 | 0.67 |
| O8 | 15 | P1 | 12.69 | 2.137 | 0.77 | 0.67 |
| O9 | 15 | Cm | 12.69 | 2.137 | 0.77 | 0.67 |
| O10 | 30 | P1 | 12.69 | 1.756 | 0.84 | 0.86 |
| O11 | 30 | P1 | 12.68 | 1.736 | 1.04 | 1.02 |
| O12 | 30 | Cm | 12.69 | 2.251 | 1.14 | 0.98 |
| O13 | 15 | Pm | 12.71 | 2.153 | 1.16 | 0.87 |
| O14 | 30 | P-3m1 | 12.69 | 1.533 | 1.26 | 0.70 |
| O15 | 30 | Cm | 12.68 | 1.711 | 1.32 | 1.08 |
| O16 | 15 | P3m1 | 12.69 | 1.750 | 1.37 | 1.07 |
| O17 | 30 | Cm | 12.67 | 1.776 | 1.37 | 1.07 |
| O18 | 30 | P2_1 | 12.68 | 1.671 | 1.39 | 1.02 |
| O19 | 30 | Imm2 | 12.69 | 2.192 | 1.44 | 1.00 |
| O20 | 30 | P3 | 12.69 | 1.390 | 1.54 | 1.05 |

## The lowest new orderings as DFT relaxed them

O1: a 5.625, b 5.625, c 13.834, α 90.0, β 90.0, γ 120.0
K 0.998 0.999 0.998
Ta 0.999 0.999 0.247
O 0.835 0.167 0.166
O 0.329 0.162 0.166
O 0.830 0.668 0.166
Rb 0.332 0.666 0.165
Ta 0.332 0.666 0.417
O 0.159 0.825 0.335
O 0.663 0.838 0.335
O 0.172 0.334 0.335
Rb 0.665 0.332 0.333
Ta 0.665 0.332 0.582
O 0.543 0.543 0.502
O 0.997 0.454 0.502
O 0.454 1.000 0.502
Au 0.999 0.998 0.499
Ta 0.998 1.000 0.745
O 0.784 0.122 0.668
O 0.335 0.213 0.668
O 0.874 0.662 0.668
Au 0.327 0.663 0.667
Ta 0.332 0.666 0.911
O 0.174 0.846 0.833
O 0.669 0.822 0.833
O 0.150 0.328 0.834
K 0.665 0.332 0.831
Ta 0.665 0.333 0.078
O 0.494 0.494 0.998
O 0.997 0.503 0.998
O 0.503 0.000 0.998
Energy 0.00 meV per atom.

O2: a 5.639, b 5.639, c 12.605, α 77.1, β 102.9, γ 90.0
K 1.000 0.998 0.002
Ta 0.580 0.912 0.167
O 0.316 0.144 0.172
O 0.501 0.002 0.001
O 0.352 0.649 0.162
Au 0.498 0.497 0.001
Ta 0.079 0.413 0.167
O 0.857 0.685 0.172
O 0.003 0.500 0.001
O 0.811 0.191 0.162
K 0.664 0.332 0.332
Ta 0.247 0.250 0.498
O 0.998 0.501 0.497
O 0.167 0.336 0.332
O 0.998 0.003 0.497
Rb 0.833 0.166 0.667
Ta 0.417 0.081 0.836
O 0.168 0.331 0.836
O 0.334 0.167 0.667
O 0.169 0.833 0.837
Au 0.166 0.834 0.332
Ta 0.747 0.750 0.498
O 0.500 0.003 0.497
O 0.668 0.834 0.332
O 0.500 0.501 0.497
Rb 0.333 0.666 0.667
Ta 0.916 0.581 0.836
O 0.671 0.834 0.837
O 0.834 0.667 0.667
O 0.670 0.332 0.837
Energy 0.10 meV per atom.

O3: a 3.990, b 7.979, c 12.602, α 108.5, β 90.0, γ 90.0
Rb 0.000 0.998 1.000
Ta 0.500 0.332 0.168
O 0.000 0.334 0.171
O 0.500 0.249 0.001
O 0.500 0.085 0.170
Rb 0.000 0.499 0.000
Ta 0.500 0.831 0.169
O 0.000 0.836 0.170
O 0.500 0.750 0.001
O 0.500 0.585 0.170
Au 0.000 0.664 0.334
Ta 0.500 0.995 0.499
O 0.000 0.001 0.500
O 0.500 0.921 0.335
O 0.500 0.750 0.501
Au 0.000 0.830 0.666
Ta 0.500 0.162 0.830
O 0.000 0.166 0.831
O 0.500 0.087 0.666
O 0.500 0.915 0.831
K 0.000 0.166 0.335
Ta 0.500 0.497 0.499
O 0.000 0.498 0.501
O 0.500 0.413 0.335
O 0.500 0.250 0.500
K 0.000 0.330 0.665
Ta 0.500 0.663 0.830
O 0.000 0.664 0.831
O 0.500 0.579 0.666
O 0.500 0.415 0.831
Energy 0.40 meV per atom.

O4: a 5.622, b 5.622, c 13.841, α 90.0, β 90.0, γ 120.0
Au 0.668 0.332 0.669
Ta 0.334 0.666 0.584
O 0.213 0.334 0.667
O 0.545 0.545 0.502
O 0.666 0.877 0.667
Rb 0.334 0.666 0.834
Ta 0.001 1.000 0.749
O 0.829 0.670 0.835
O 0.123 0.787 0.667
O 0.330 0.157 0.835
K 0.668 0.333 0.167
Ta 0.334 0.666 0.084
O 0.163 0.331 0.167
O 0.498 0.495 0.002
O 0.669 0.830 0.167
Au 0.001 0.999 0.500
Ta 0.668 0.333 0.419
O 0.455 0.998 0.502
O 0.825 0.161 0.334
O 0.002 0.455 0.502
Rb 0.334 0.666 0.335
Ta 0.001 1.000 0.251
O 0.839 0.662 0.334
O 0.170 0.837 0.167
O 0.338 0.175 0.334
K 0.001 1.000 0.001
Ta 0.668 0.333 0.917
O 0.505 0.001 0.002
O 0.843 0.171 0.835
O 0.999 0.502 0.002
Energy 0.53 meV per atom.

O5: a 5.644, b 7.976, c 9.768, α 114.1, β 106.8, γ 90.0
Au 0.331 0.835 0.665
Ta 0.167 0.419 0.334
O 0.502 0.504 0.501
O 0.166 0.665 0.331
O 0.001 0.505 0.502
Rb 0.334 0.334 0.668
Ta 0.167 0.915 0.334
O 0.501 0.997 0.502
O 0.166 0.166 0.333
O 0.999 0.996 0.501
K 0.667 0.667 0.335
Ta 0.501 0.251 0.001
O 0.834 0.335 0.169
O 0.500 0.501 0.003
O 0.334 0.334 0.168
Rb 0.668 0.168 0.336
Ta 0.500 0.750 0.001
O 0.834 0.833 0.168
O 0.502 0.001 0.002
O 0.335 0.833 0.168
K 0.001 0.001 0.002
Ta 0.835 0.587 0.670
O 0.166 0.670 0.837
O 0.834 0.835 0.670
O 0.667 0.670 0.835
Au 0.999 0.499 0.003
Ta 0.835 0.083 0.670
O 0.168 0.164 0.835
O 0.835 0.335 0.670
O 0.671 0.167 0.837
Energy 0.54 meV per atom.

O6: a 5.624, b 5.624, c 13.834, α 90.0, β 90.0, γ 120.0
K 0.998 0.999 0.000
Ta 0.998 0.998 0.249
O 0.789 0.120 0.165
O 0.328 0.208 0.165
O 0.877 0.669 0.165
Au 0.330 0.664 0.165
Ta 0.331 0.666 0.414
O 0.211 0.879 0.331
O 0.665 0.786 0.331
O 0.118 0.331 0.331
Au 0.667 0.334 0.334
Ta 0.664 0.332 0.582
O 0.489 0.494 0.499
O 0.002 0.508 0.499
O 0.503 0.995 0.499
Rb 0.998 0.999 0.498
Ta 0.998 0.999 0.750
O 0.834 0.169 0.665
O 0.332 0.162 0.665
O 0.828 0.665 0.665
K 0.331 0.666 0.666
Ta 0.331 0.665 0.919
O 0.162 0.829 0.833
O 0.664 0.835 0.833
O 0.168 0.332 0.833
Rb 0.665 0.332 0.833
Ta 0.664 0.332 0.086
O 0.511 0.509 0.000
O 0.996 0.486 0.000
O 0.487 0.001 0.000
Energy 0.64 meV per atom.

O7: a 3.988, b 3.988, c 11.969, α 90.0, β 90.0, γ 90.0
Rb 0.004 0.004 0.667
Ta 0.504 0.504 0.497
O 0.504 0.004 0.498
O 0.504 0.504 0.669
O 0.004 0.504 0.498
K 0.003 0.003 0.331
Ta 0.501 0.501 0.164
O 0.503 0.003 0.169
O 0.504 0.504 0.333
O 0.003 0.503 0.169
Au 0.003 0.003 0.002
Ta 0.505 0.505 0.835
O 0.505 0.005 0.837
O 0.504 0.504 0.002
O 0.005 0.505 0.837
Energy 0.75 meV per atom.

O8: a 3.989, b 3.989, c 11.966, α 90.0, β 90.0, γ 90.0
Au 0.997 0.999 0.334
Ta 0.495 0.498 0.497
O 0.996 0.500 0.501
O 0.497 0.501 0.334
O 0.497 0.000 0.501
K 0.996 0.999 0.664
Ta 0.495 0.500 0.829
O 0.996 0.500 0.830
O 0.496 0.500 0.665
O 0.496 0.000 0.830
Rb 0.996 0.000 0.999
Ta 0.495 0.500 0.167
O 0.996 0.501 0.170
O 0.496 0.501 0.001
O 0.496 0.001 0.170
Energy 0.77 meV per atom.

O9: a 3.989, b 3.989, c 11.967, α 90.0, β 90.0, γ 90.0
Au 0.999 1.000 0.998
Ta 0.497 0.500 0.164
O 0.500 0.499 0.998
O 0.999 0.499 0.162
O 0.499 0.999 0.162
Rb 0.998 1.000 0.332
Ta 0.498 0.500 0.502
O 0.499 0.500 0.331
O 0.999 0.500 0.502
O 0.499 1.000 0.502
K 0.998 0.000 0.668
Ta 0.496 0.502 0.835
O 0.499 0.500 0.666
O 0.999 0.500 0.830
O 0.499 0.000 0.830
Energy 0.77 meV per atom.

O10: a 5.642, b 5.642, c 13.806, α 90.0, β 90.0, γ 120.0
Au 0.669 0.335 0.666
Ta 0.334 0.665 0.586
O 0.164 0.334 0.670
O 0.500 0.498 0.502
O 0.666 0.828 0.670
K 0.334 0.666 0.834
Ta 0.001 0.999 0.752
O 0.836 0.668 0.836
O 0.173 0.837 0.670
O 0.333 0.167 0.836
Au 0.669 0.335 0.169
Ta 0.334 0.665 0.083
O 0.171 0.331 0.166
O 0.502 0.502 1.000
O 0.669 0.839 0.165
Rb 0.001 0.999 0.502
Ta 0.667 0.332 0.417
O 0.502 1.000 0.502
O 0.835 0.167 0.334
O 0.001 0.500 0.502
Rb 0.334 0.666 0.333
Ta 0.001 0.999 0.249
O 0.833 0.666 0.333
O 0.162 0.830 0.165
O 0.334 0.165 0.333
K 0.001 0.999 0.001
Ta 0.667 0.332 0.917
O 0.498 0.998 1.000
O 0.833 0.164 0.835
O 0.002 0.498 1.000
Energy 0.84 meV per atom.

O11: a 5.639, b 5.637, c 11.964, α 90.0, β 90.0, γ 90.0
Au 0.996 0.996 0.000
Ta 0.994 0.501 0.167
O 0.232 0.772 0.163
O 0.000 0.504 0.001
O 0.734 0.735 0.175
K 0.998 0.002 0.333
Ta 0.998 0.502 0.498
O 0.249 0.755 0.499
O 0.004 0.502 0.333
O 0.753 0.754 0.499
K 0.999 0.003 0.667
Ta 0.998 0.503 0.834
O 0.250 0.755 0.833
O 0.001 0.503 0.667
O 0.752 0.754 0.833
Rb 0.499 0.503 0.001
Ta 0.494 0.003 0.167
O 0.771 0.233 0.163
O 0.503 0.003 0.001
O 0.268 0.269 0.174
Au 0.498 0.506 0.333
Ta 0.498 0.002 0.498
O 0.754 0.250 0.499
O 0.501 0.004 0.333
O 0.250 0.251 0.499
Rb 0.500 0.503 0.665
Ta 0.498 0.003 0.833
O 0.753 0.251 0.833
O 0.501 0.003 0.667
O 0.250 0.252 0.833
Energy 1.04 meV per atom.

O12: a 6.909, b 6.908, c 8.914, α 75.1, β 75.1, γ 70.5
Rb 0.834 0.834 0.667
Ta 0.833 0.333 0.668
O 0.005 0.498 0.500
O 0.584 0.584 0.668
O 0.923 0.415 0.833
Au 0.502 0.501 0.998
Ta 0.499 0.002 0.001
O 0.668 0.169 0.834
O 0.251 0.251 0.998
O 0.587 0.086 0.165
K 0.001 0.001 0.001
Ta 0.002 0.499 0.001
O 0.169 0.667 0.834
O 0.753 0.752 1.000
O 0.087 0.586 0.165
Rb 0.668 0.668 0.333
Ta 0.668 0.168 0.332
O 0.838 0.332 0.166
O 0.419 0.418 0.333
O 0.749 0.251 0.501
K 0.335 0.334 0.667
Ta 0.333 0.835 0.668
O 0.498 0.005 0.500
O 0.084 0.084 0.670
O 0.415 0.922 0.833
Au 0.167 0.167 0.335
Ta 0.169 0.666 0.333
O 0.333 0.837 0.166
O 0.919 0.918 0.332
O 0.252 0.748 0.501
Energy 1.14 meV per atom.

O13: a 3.987, b 5.648, c 8.918, α 108.4, β 90.0, γ 90.0
K 0.002 0.996 0.997
Ta 0.502 0.492 0.990
O 0.502 0.163 0.835
O 0.002 0.498 0.999
O 0.502 0.329 0.165
Au 0.001 0.327 0.661
Ta 0.502 0.827 0.662
O 0.502 0.499 0.503
O 0.002 0.835 0.671
O 0.502 0.671 0.836
Rb 0.002 0.663 0.331
Ta 0.502 0.160 0.327
O 0.502 0.834 0.166
O 0.002 0.166 0.334
O 0.502 0.000 0.502
Energy 1.16 meV per atom.

O14: a 5.646, b 5.646, c 13.789, α 90.0, β 90.0, γ 120.0
Rb 0.668 0.333 0.667
Ta 0.335 0.666 0.582
O 0.167 0.331 0.666
O 0.501 0.499 0.499
O 0.669 0.833 0.666
Rb 0.334 0.666 0.835
Ta 0.001 1.000 0.751
O 0.835 0.668 0.836
O 0.167 0.833 0.666
O 0.332 0.165 0.836
Au 0.668 0.333 0.166
Ta 0.335 0.666 0.087
O 0.166 0.331 0.168
O 0.500 0.499 0.003
O 0.669 0.833 0.168
K 0.001 0.999 0.500
Ta 0.668 0.333 0.414
O 0.501 1.000 0.499
O 0.834 0.164 0.334
O 0.000 0.499 0.499
Au 0.334 0.666 0.336
Ta 0.001 1.000 0.251
O 0.836 0.668 0.334
O 0.168 0.835 0.168
O 0.332 0.166 0.334
K 0.001 1.000 0.002
Ta 0.668 0.333 0.920
O 0.501 0.999 0.003
O 0.835 0.165 0.836
O 0.001 0.500 0.003
Energy 1.26 meV per atom.

O15: a 5.638, b 5.638, c 12.611, α 102.9, β 102.9, γ 90.0
Rb 0.335 0.335 0.667
Ta 0.750 0.250 0.499
O 0.836 0.336 0.667
O 0.000 0.000 0.499
O 0.999 0.505 0.499
Au 0.169 0.169 0.335
Ta 0.583 0.082 0.168
O 0.670 0.169 0.334
O 0.857 0.857 0.175
O 0.815 0.354 0.164
K 0.835 0.835 0.667
Ta 0.250 0.750 0.499
O 0.336 0.836 0.667
O 0.504 0.504 0.499
O 0.505 0.999 0.499
K 0.667 0.667 0.334
Ta 0.082 0.583 0.168
O 0.169 0.670 0.334
O 0.323 0.323 0.175
O 0.354 0.815 0.164
Au 0.500 0.500 0.003
Ta 0.918 0.418 0.835
O 0.004 0.503 0.002
O 0.168 0.168 0.833
O 0.169 0.670 0.834
Rb 0.002 0.002 0.002
Ta 0.418 0.918 0.835
O 0.503 0.004 0.002
O 0.671 0.671 0.833
O 0.670 0.169 0.834
Energy 1.32 meV per atom.

O16: a 5.641, b 5.641, c 6.906, α 90.0, β 90.0, γ 120.0
Rb 0.331 0.667 0.670
Ta 0.331 0.666 0.169
O 0.164 0.834 0.334
O 0.165 0.333 0.334
O 0.665 0.834 0.334
K 0.665 0.333 0.334
Ta 0.665 0.333 0.838
O 0.499 0.500 0.003
O 0.498 0.002 0.003
O 0.996 0.499 0.003
Au 0.998 0.000 0.003
Ta 0.998 1.000 0.502
O 0.831 0.168 0.666
O 0.831 0.665 0.666
O 0.333 0.168 0.666
Energy 1.37 meV per atom.

## Every temperature

Canonical Monte Carlo (mchammer), cooling 16 boxes of 12×12×12 cells with 1728 shared sites, for about 149 kept sweeps at each temperature. Energies are from the lowest ordering in DFT, and ± is the standard error over the boxes. Vibrations are left out. The random limit, as the mean of 60 random fillings of one box, has 0.89 meV per atom (its height over that ordering's fitted energy varies by ± 0.03 over refits), and an entropy of 0.2197 k per atom, from which the rest is integrated. Its error grows on cooling, and can take it below zero
| T (K) | Energy (meV/atom) | Heat capacity (k per shared site) | Entropy (k/atom) | Free energy (meV/atom) |
| --- | --- | --- | --- | --- |
| 40000 | 0.89 ± 0.00 | 0.000 ± 0.000 | 0.2197 | −756.48 |
| 16000 | 0.89 ± 0.00 | 0.000 ± 0.000 | 0.2197 | −302.06 |
| 9000 | 0.89 ± 0.00 | 0.000 ± 0.000 | 0.2197 | −169.52 |
| 6000 | 0.89 ± 0.00 | 0.000 ± 0.000 | 0.2197 | −112.72 |
| 4000 | 0.89 ± 0.00 | 0.000 ± 0.000 | 0.2197 | −74.85 |
| 3000 | 0.89 ± 0.00 | 0.000 ± 0.000 | 0.2197 | −55.91 |
| 2400 | 0.89 ± 0.00 | 0.000 ± 0.000 | 0.2197 | −44.55 |
| 2000 | 0.89 ± 0.00 | 0.000 ± 0.000 | 0.2197 | −36.98 |
| 1700 | 0.89 ± 0.00 | 0.000 ± 0.000 | 0.2197 | −31.30 |
| 1450 | 0.89 ± 0.00 | 0.000 ± 0.000 | 0.2197 | −26.57 |
| 1200 | 0.89 ± 0.00 | 0.000 ± 0.000 | 0.2197 | −21.83 |
| 1050 | 0.89 ± 0.00 | 0.000 ± 0.000 | 0.2197 | −18.99 |
| 900 | 0.89 ± 0.00 | 0.000 ± 0.000 | 0.2197 | −16.15 |
| 780 | 0.89 ± 0.00 | 0.000 ± 0.000 | 0.2197 | −13.88 |
| 680 | 0.89 ± 0.00 | 0.000 ± 0.000 | 0.2197 | −11.99 |
| 600 | 0.89 ± 0.00 | 0.000 ± 0.000 | 0.2197 | −10.47 |
| 520 | 0.88 ± 0.00 | 0.001 ± 0.000 | 0.2197 | −8.96 |
| 450 | 0.88 ± 0.00 | 0.001 ± 0.000 | 0.2197 | −7.63 |
| 390 | 0.88 ± 0.00 | 0.001 ± 0.000 | 0.2196 | −6.50 |
| 340 | 0.88 ± 0.00 | 0.001 ± 0.000 | 0.2196 | −5.55 |
| 300 | 0.88 ± 0.00 | 0.002 ± 0.000 | 0.2196 | −4.79 |
| 260 | 0.88 ± 0.00 | 0.002 ± 0.000 | 0.2195 | −4.04 |
| 225 | 0.88 ± 0.00 | 0.003 ± 0.000 | 0.2194 | −3.38 |
| 195 | 0.88 ± 0.00 | 0.004 ± 0.000 | 0.2193 | −2.81 |
| 170 | 0.88 ± 0.00 | 0.005 ± 0.000 | 0.2192 | −2.34 |
| 145 | 0.87 ± 0.00 | 0.007 ± 0.000 | 0.2190 | −1.86 |
| 125 | 0.87 ± 0.00 | 0.010 ± 0.000 | 0.2188 | −1.49 |
| 105 | 0.87 ± 0.00 | 0.014 ± 0.000 | 0.2184 | −1.11 |
| 90 | 0.86 ± 0.00 | 0.019 ± 0.000 | 0.2179 | −0.83 |
| 75 | 0.86 ± 0.00 | 0.030 ± 0.001 | 0.2170 | −0.55 |
| 62 | 0.85 ± 0.00 | 0.046 ± 0.001 | 0.2156 | −0.30 |
| 50 | 0.83 ± 0.00 | 0.078 ± 0.002 | 0.2130 | −0.08 |
| 40 | 0.82 ± 0.00 | 0.162 ± 0.005 | 0.2080 | 0.10 |

Order of K/Rb/Au in those boxes. α is the Warren–Cowley parameter of a shell, with its number of neighbours: negative where unlike neighbours are commoner than by chance. The strongest wave's share of the occupations' variance, and the correlation beyond a quarter of the box along each axis (a root mean square), are near 0 without long-range order
| T (K) | α at 3.99 Å (6) | α at 5.64 Å (12) | α at 6.91 Å (8) | α at 7.97 Å (6) | α at 8.92 Å (24) | Strongest wave | Far along a | Far along b | Far along c |
| --- | --- | --- | --- | --- | --- | --- | --- | --- | --- |
| 40000 | 0.000 | −0.001 | 0.000 | 0.000 | −0.001 | 0.006 | 0.02 | 0.02 | 0.02 |
| 16000 | −0.001 | −0.001 | 0.000 | 0.000 | 0.000 | 0.006 | 0.02 | 0.02 | 0.02 |
| 9000 | 0.000 | −0.001 | 0.000 | −0.001 | 0.000 | 0.006 | 0.02 | 0.02 | 0.02 |
| 6000 | 0.001 | −0.001 | 0.000 | −0.001 | −0.001 | 0.006 | 0.02 | 0.02 | 0.02 |
| 4000 | 0.000 | −0.001 | −0.001 | −0.001 | −0.001 | 0.006 | 0.02 | 0.02 | 0.02 |
| 3000 | 0.001 | 0.000 | 0.000 | 0.000 | 0.000 | 0.006 | 0.02 | 0.02 | 0.02 |
| 2400 | 0.001 | −0.001 | 0.000 | −0.001 | −0.001 | 0.006 | 0.02 | 0.02 | 0.02 |
| 2000 | 0.001 | 0.000 | 0.000 | 0.000 | −0.001 | 0.006 | 0.02 | 0.02 | 0.02 |
| 1700 | 0.002 | −0.001 | −0.001 | 0.000 | 0.000 | 0.006 | 0.02 | 0.02 | 0.02 |
| 1450 | 0.002 | 0.000 | 0.000 | 0.000 | −0.001 | 0.006 | 0.02 | 0.02 | 0.02 |
| 1200 | 0.002 | −0.001 | −0.001 | −0.001 | 0.000 | 0.006 | 0.02 | 0.02 | 0.02 |
| 1050 | 0.004 | 0.000 | 0.000 | 0.000 | 0.000 | 0.006 | 0.02 | 0.02 | 0.02 |
| 900 | 0.004 | −0.001 | 0.000 | 0.000 | −0.001 | 0.006 | 0.02 | 0.02 | 0.02 |
| 780 | 0.005 | −0.001 | −0.001 | −0.001 | −0.001 | 0.006 | 0.02 | 0.02 | 0.02 |
| 680 | 0.005 | 0.000 | −0.001 | 0.000 | 0.000 | 0.006 | 0.02 | 0.02 | 0.02 |
| 600 | 0.006 | 0.000 | −0.001 | −0.001 | −0.001 | 0.006 | 0.02 | 0.02 | 0.02 |
| 520 | 0.007 | 0.000 | 0.000 | 0.000 | −0.001 | 0.006 | 0.02 | 0.02 | 0.02 |
| 450 | 0.009 | 0.000 | 0.000 | 0.000 | 0.000 | 0.006 | 0.02 | 0.02 | 0.02 |
| 390 | 0.010 | 0.000 | −0.001 | 0.000 | −0.001 | 0.006 | 0.02 | 0.02 | 0.02 |
| 340 | 0.011 | 0.000 | 0.000 | 0.000 | −0.001 | 0.006 | 0.02 | 0.02 | 0.02 |
| 300 | 0.013 | 0.000 | −0.001 | −0.001 | −0.001 | 0.006 | 0.02 | 0.02 | 0.02 |
| 260 | 0.016 | 0.000 | 0.000 | 0.000 | 0.000 | 0.006 | 0.02 | 0.02 | 0.02 |
| 225 | 0.018 | 0.000 | −0.001 | 0.001 | −0.001 | 0.006 | 0.02 | 0.02 | 0.02 |
| 195 | 0.020 | 0.000 | 0.000 | 0.000 | −0.001 | 0.006 | 0.02 | 0.02 | 0.02 |
| 170 | 0.023 | 0.001 | −0.001 | 0.000 | 0.000 | 0.006 | 0.02 | 0.02 | 0.02 |
| 145 | 0.028 | 0.002 | 0.000 | 0.000 | −0.001 | 0.006 | 0.02 | 0.02 | 0.02 |
| 125 | 0.032 | 0.002 | 0.000 | 0.001 | −0.001 | 0.006 | 0.02 | 0.02 | 0.02 |
| 105 | 0.039 | 0.004 | 0.000 | 0.002 | 0.000 | 0.006 | 0.02 | 0.02 | 0.02 |
| 90 | 0.046 | 0.006 | 0.001 | 0.003 | 0.000 | 0.006 | 0.02 | 0.02 | 0.02 |
| 75 | 0.056 | 0.008 | 0.002 | 0.003 | 0.000 | 0.006 | 0.02 | 0.02 | 0.02 |
| 62 | 0.069 | 0.013 | 0.003 | 0.007 | 0.001 | 0.007 | 0.02 | 0.02 | 0.02 |
| 50 | 0.089 | 0.022 | 0.008 | 0.012 | 0.005 | 0.007 | 0.02 | 0.02 | 0.02 |
| 40 | 0.120 | 0.042 | 0.021 | 0.023 | 0.013 | 0.010 | 0.02 | 0.02 | 0.02 |

The three sizes side by side, as 6×6×6 / 6×12×12 / 12×12×12 cells, with about 2667 / 530 / 149 kept sweeps at each temperature. A larger box whose energy stays above a smaller one's may have fallen out of equilibrium, and its entropy is then too high
| T (K) | Energy (meV/atom) | Heat capacity (k per shared site) | Strongest wave of K/Rb/Au |
| --- | --- | --- | --- |
| 40000 | 0.89 / 0.89 / 0.89 | 0.00 / 0.00 / 0.00 | 0.03 / 0.01 / 0.01 |
| 16000 | 0.89 / 0.89 / 0.89 | 0.00 / 0.00 / 0.00 | 0.03 / 0.01 / 0.01 |
| 9000 | 0.89 / 0.89 / 0.89 | 0.00 / 0.00 / 0.00 | 0.03 / 0.01 / 0.01 |
| 6000 | 0.89 / 0.89 / 0.89 | 0.00 / 0.00 / 0.00 | 0.03 / 0.01 / 0.01 |
| 4000 | 0.89 / 0.89 / 0.89 | 0.00 / 0.00 / 0.00 | 0.03 / 0.01 / 0.01 |
| 3000 | 0.89 / 0.89 / 0.89 | 0.00 / 0.00 / 0.00 | 0.03 / 0.01 / 0.01 |
| 2400 | 0.89 / 0.89 / 0.89 | 0.00 / 0.00 / 0.00 | 0.03 / 0.01 / 0.01 |
| 2000 | 0.89 / 0.89 / 0.89 | 0.00 / 0.00 / 0.00 | 0.03 / 0.01 / 0.01 |
| 1700 | 0.89 / 0.89 / 0.89 | 0.00 / 0.00 / 0.00 | 0.03 / 0.01 / 0.01 |
| 1450 | 0.89 / 0.89 / 0.89 | 0.00 / 0.00 / 0.00 | 0.03 / 0.01 / 0.01 |
| 1200 | 0.89 / 0.89 / 0.89 | 0.00 / 0.00 / 0.00 | 0.03 / 0.01 / 0.01 |
| 1050 | 0.89 / 0.89 / 0.89 | 0.00 / 0.00 / 0.00 | 0.03 / 0.01 / 0.01 |
| 900 | 0.89 / 0.89 / 0.89 | 0.00 / 0.00 / 0.00 | 0.03 / 0.01 / 0.01 |
| 780 | 0.89 / 0.89 / 0.89 | 0.00 / 0.00 / 0.00 | 0.03 / 0.01 / 0.01 |
| 680 | 0.89 / 0.89 / 0.89 | 0.00 / 0.00 / 0.00 | 0.03 / 0.01 / 0.01 |
| 600 | 0.89 / 0.89 / 0.89 | 0.00 / 0.00 / 0.00 | 0.03 / 0.01 / 0.01 |
| 520 | 0.89 / 0.89 / 0.88 | 0.00 / 0.00 / 0.00 | 0.03 / 0.01 / 0.01 |
| 450 | 0.89 / 0.88 / 0.88 | 0.00 / 0.00 / 0.00 | 0.03 / 0.01 / 0.01 |
| 390 | 0.89 / 0.88 / 0.88 | 0.00 / 0.00 / 0.00 | 0.03 / 0.01 / 0.01 |
| 340 | 0.88 / 0.88 / 0.88 | 0.00 / 0.00 / 0.00 | 0.03 / 0.01 / 0.01 |
| 300 | 0.88 / 0.88 / 0.88 | 0.00 / 0.00 / 0.00 | 0.03 / 0.01 / 0.01 |
| 260 | 0.88 / 0.88 / 0.88 | 0.00 / 0.00 / 0.00 | 0.03 / 0.01 / 0.01 |
| 225 | 0.88 / 0.88 / 0.88 | 0.00 / 0.00 / 0.00 | 0.03 / 0.01 / 0.01 |
| 195 | 0.88 / 0.88 / 0.88 | 0.00 / 0.00 / 0.00 | 0.03 / 0.01 / 0.01 |
| 170 | 0.88 / 0.88 / 0.88 | 0.01 / 0.01 / 0.01 | 0.03 / 0.01 / 0.01 |
| 145 | 0.87 / 0.87 / 0.87 | 0.01 / 0.01 / 0.01 | 0.03 / 0.01 / 0.01 |
| 125 | 0.87 / 0.87 / 0.87 | 0.01 / 0.01 / 0.01 | 0.03 / 0.01 / 0.01 |
| 105 | 0.87 / 0.87 / 0.87 | 0.01 / 0.01 / 0.01 | 0.04 / 0.01 / 0.01 |
| 90 | 0.86 / 0.86 / 0.86 | 0.02 / 0.02 / 0.02 | 0.04 / 0.01 / 0.01 |
| 75 | 0.86 / 0.86 / 0.86 | 0.03 / 0.03 / 0.03 | 0.04 / 0.01 / 0.01 |
| 62 | 0.85 / 0.85 / 0.85 | 0.04 / 0.04 / 0.05 | 0.04 / 0.01 / 0.01 |
| 50 | 0.84 / 0.84 / 0.83 | 0.07 / 0.08 / 0.08 | 0.04 / 0.01 / 0.01 |
| 40 | 0.82 / 0.82 / 0.82 | 0.13 / 0.16 / 0.16 | 0.04 / 0.02 / 0.01 |
